# The study of a defect in HSE06 for S2: Ca2Hf3Se8S24

Its self-consistent runs, the preliminary ones and those for corrections included. Energies and band edges depend on the cutoff and k-points, and different programs and functionals share no zero. A gap that is reported also takes in k-points off these meshes
| Program | Functional | Cutoff (eV) | Cell | Å³/atom | k-points | Energy (eV) | Band edges on its mesh (eV) | Pressure (GPa) | Largest force (eV/Å) |
| --- | --- | --- | --- | --- | --- | --- | --- | --- | --- |
| Our DFT code | r2scan+rvv10 | 500 | Ca2Hf3Se8S24 | 25.094 | 7 | −116395.49609 | 5.4649 6.9111 | 0.072 | 0.0532 |
| Our DFT code | r2scan+rvv10 | 500 | Ca2Hf3Se8S24 | 25.112 | 7 | −116395.49769 | 5.4595 6.8998 | −0.000 | 0.0020 |
| Our DFT code | r2scan+rvv10 | 500 | Ca2Hf3Se8S24 | 25.112 | 26 | −116395.49760 | 5.4596 6.8741 | −0.000 | 0.0023 |
| Our DFT code | r2scan (the frozen core as stored) | 500 | Ca2Hf3Se8S24 | 25.112 | 7 | −116429.51710 | 5.4708 6.9139 | 0.707 | 0.0761 |
| Our DFT code | r2scan (the frozen core as stored) | 500 | Ca2Hf3Se8S24 | 25.112 | 26 | −116429.51702 | 5.4707 6.8890 | 0.707 | 0.0770 |
| Our DFT code | r2scan (the frozen core as stored) | 500 | Ca2Hf3Se8S24 | 25.112 | 26 | −116429.51702 | 5.4707 6.8890 |  |  |
| Our DFT code | hse06 (the frozen core as stored) | 500 | Ca2Hf3Se8S24 | 25.112 | 3 | −116245.49939 | 5.1125 7.2515 |  |  |
| Our DFT code | r2scan (the frozen core as stored) | 500 | Ca2Hf3Se8S24 | 25.112 | 14 | −116429.51689 | 5.4696 6.8890 | 0.707 | 0.0774 |
| VASP | r2scan | 330 | Ca2Hf3Se8S24 | 25.112 | 14 | −479.04320 |  | 0.337 | 0.2029 |
| VASP | r2scan+rvv10 | 330 | Ca2Hf3Se8S24 | 25.112 | 14 | −473.21722 |  | −0.315 | 0.1405 |
| Our DFT code | r2scan | 500 | Ca2Hf3Se8S24 | 25.112 | 7 | −116429.55412 | 5.4759 6.9213 | 0.741 | 0.0648 |
| Our DFT code | r2scan | 500 | Ca2Hf3Se8S24 | 25.112 | 26 | −116429.55405 | 5.4757 6.8964 | 0.741 | 0.0657 |
| Our DFT code | r2scan | 500 | Ca2Hf3Se8S24 | 25.112 | 7 | −116429.55412 | 5.4759 6.9213 |  |  |
| Our DFT code | r2scan | 500 | Ca2Hf3Se8S24 | 25.112 | 18 | −116429.55402 | 5.4776 6.9210 |  |  |

Its other runs
| Program | Run | Functional | Cutoff or basis | Atoms | k-mesh | Charge | Energy (eV) | Levels round the gap (eV) |
| --- | --- | --- | --- | --- | --- | --- | --- | --- |
| VASP | supercell | pbesol | 300 eV | 74 | one point |  | −383.66908 | 2.559 2.573 3.968 4.038 |
| VASP | supercell | pbesol | 300 eV | 74 | one point | -1 | −376.49478 | 2.575 2.676 3.966 4.077 |
| VASP | supercell | pbesol | 300 eV | 74 | one point | -1 | −376.59029 | 2.532 2.539 3.987 4.052 |
| VASP | supercell | pbesol | 300 eV | 74 | one point | -1 | −376.34771 | 2.675 2.746 3.929 3.999 |
| VASP | supercell | pbesol | 300 eV | 74 | one point | +1 | −382.09002 | 2.595 2.650 2.929 3.941 |
| VASP | supercell | pbesol | 300 eV | 74 | one point | +1 | −382.09060 | 2.595 2.639 2.932 3.942 |
| VASP | supercell | pbesol | 300 eV | 74 | one point | +1 | −381.01197 | 2.589 2.682 3.695 3.955 |
| VASP | supercell | pbesol | 300 eV | 74 | one point | -3 | −370.09887 | 2.725 2.918 4.032 4.155 |
| VASP | supercell | pbesol | 300 eV | 74 | one point | -3 | −370.10110 | 2.726 2.923 4.025 4.154 |
| VASP | supercell | pbesol | 300 eV | 74 | one point | -3 | −370.10034 | 2.726 2.921 4.024 4.153 |
| VASP | supercell | pbesol | 300 eV | 74 | one point | -3 | −370.09979 | 2.726 2.928 4.026 4.156 |
| VASP | supercell | pbesol | 300 eV | 74 | one point | -3 | −369.89298 | 2.973 3.111 3.990 4.152 |
| VASP | supercell | pbesol | 300 eV | 74 | one point | -1 | −376.59083 | 2.530 2.532 3.977 4.057 |
| VASP | supercell | pbesol | 300 eV | 74 | one point | -1 | −376.59795 | 2.531 2.533 3.995 4.061 |
| VASP | supercell | pbesol | 300 eV | 74 | one point | -2 | −373.15795 | 2.512 2.928 4.033 4.198; 2.495 2.531 3.284 4.037 |
| VASP | supercell | pbesol | 300 eV | 74 | one point | -2 | −373.16322 | 2.513 2.935 4.024 4.209; 2.496 2.530 3.297 4.028 |
| VASP | supercell | pbesol | 300 eV | 74 | one point | -2 | −373.15571 | 2.513 2.932 4.025 4.208; 2.495 2.533 3.289 4.029 |
| VASP | supercell | pbesol | 300 eV | 74 | one point |  | −379.28869 | 2.572 2.655 4.038 4.082; 2.530 2.574 2.898 4.043 |
| VASP | supercell | pbesol | 300 eV | 74 | one point |  | −379.28806 | 2.568 2.675 4.034 4.080; 2.526 2.571 2.924 4.040 |
| VASP | supercell | pbesol | 300 eV | 74 | one point |  | −379.28845 | 2.579 2.657 4.036 4.082; 2.531 2.582 2.900 4.042 |
| VASP | supercell | r2scan+rvv10 | 330 eV | 74 | one point |  | −946.40867 | 2.451 2.479 4.003 4.070 |
| VASP | supercell | r2scan+rvv10 | 330 eV | 74 | one point | -1 | −909.42319 | 2.386 2.441 4.025 4.087 |
| VASP | supercell | r2scan+rvv10 | 330 eV | 74 | one point | +1 | −914.51842 | 2.479 2.526 2.740 4.000 |
| VASP | supercell | r2scan+rvv10 | 330 eV | 74 | one point | -3 | −902.95223 | 2.643 2.929 4.047 4.248 |
| VASP | supercell | r2scan+rvv10 | 330 eV | 74 | one point | -2 | −906.10508 | 2.372 2.760 4.038 4.271; 2.350 2.386 3.489 4.042 |
| VASP | supercell | r2scan+rvv10 | 330 eV | 74 | one point |  | −911.93594 | 2.418 2.458 4.075 4.138; 2.409 2.458 2.828 4.081 |
| VASP | supercell | pbesol | 300 eV | 74 | one point |  | −383.66362 | 2.559 2.570 3.968 4.036 |
| VASP | supercell | hse06 | 330 eV | 74 | one point |  | −434.46512 | 2.053 2.095 4.422 4.474; 2.056 2.097 2.899 4.430 |
| VASP | supercell | hse06 | 330 eV | 74 | one point | -1 | −432.02392 | 2.011 2.069 4.375 4.428 |
| VASP | supercell | hse06 | 330 eV | 74 | one point |  | −439.04902 | 2.081 2.105 4.357 4.414 |
| VASP | supercell | hse06 | 330 eV | 74 | one point | -2 | −428.51966 | 2.003 2.388 4.377 4.613; 1.990 2.046 3.705 4.381 |
| VASP | supercell | hse06 | 330 eV | 74 | one point | -3 | −425.35233 | 2.329 2.669 4.381 4.597 |
